# Powder patterns and thermal motion: Sm4Au3Br11, polymorph S3

DFT here is VASP in r²SCAN+rVV10.

The nominal charges in Sm4Au3Br11 are Sm +2, Au +1 and Br -1.

Conventional cell of polymorph S3 at 300 K, from DFT's static cell and the learned potential's expansion by zero-point and thermal motion together
| Space group | a (Å) | b | c | α (°) | β | γ |
| --- | --- | --- | --- | --- | --- | --- |
| P-1 | 7.740 | 8.273 | 17.004 | 82.9 | 87.0 | 77.0 |

Its highest X-ray peaks from 2θ = 3.1° to 70°, simulated for a wavelength of 1.5406 Å and lines 0.12° wide, each given by the reflection that adds the most at its top, and how far the learned potential's own cell would shift that
| h k l | d (Å) | 2θ (°) | Peak's height (highest = 100) | Shift in 2θ (°) |
| --- | --- | --- | --- | --- |
| 0 0 1 | 16.870 | 5.23 | 100 | 0.00 |
| 0 0 2 | 8.435 | 10.48 | 23 | 0.00 |
| 1 0 0 | 7.541 | 11.73 | 27 | 0.00 |
| 0 0 3 | 5.623 | 15.75 | 11 | 0.00 |
| 0 0 6 | 2.812 | 31.80 | 15 | 0.00 |
| 2 −2 0 | 2.486 | 36.10 | 13 | 0.00 |

Mean square displacements in S3 at 300 K, in the learned potential (Å²)
| Br | Sm | Au |
| --- | --- | --- |
| 0.0183 | 0.0157 | 0.0188 |

Limits and warnings
Texture, absorption, anomalous scattering and diffuse scattering are left out.
The neutron pattern is the nuclei's alone, with no magnetic lines.
Neutrons are strongly absorbed by natural Sm, and that absorption is left out.
For Sm in S3 41% of the rms force isn't harmonic at 600 K, so that element's motion is rough from there.
No separate long-range electric term is added to the phonons, so the splitting of longitudinal from transverse optical modes is missing at Γ and rough near it.


The cell of S3 is still the learned potential's, as DFT didn't relax it, so the peaks' shifts between the two cells are no test of
  either.